# Optical properties: CsPoF3, polymorph S3

The nominal charges in CsPoF3 are Cs +1, Po +2 and F -1.

Optical properties of CsPoF3 in polymorph S3
Structure: S3 (P1), 40 atoms
Method: independent electrons in r²SCAN+rVV10, shifted by 0.44 eV to HSE06's gap
Left out: excitons, local fields (not in the ±; a field response has them), transitions that need a phonon, spin–orbit coupling in the spectrum, bands over 23 eV up


VASP, static dielectric tensor before the shift
     E(ev)        X           Y           Z          XY          YZ          ZX
    0.000000    4.098956    3.884723    3.840568   -1.007605   -0.201141   -0.026960

VASP, HSE06's levels at the band edges (eV)
 k-point     4 :       0.5000    0.5000    0.0000
  band No.  band energies     occupation
    191       0.4894      2.00000
    192       0.8331      2.00000
    193       2.9391      0.00000
    194       3.7870      0.00000
 k-point     8 :       0.5000    0.5000    0.5000
  band No.  band energies     occupation
    191       0.4985      2.00000
    192       0.8263      2.00000
    193       2.9351      0.00000
    194       3.7985      0.00000

Direct transitions in r²SCAN+rVV10, with oscillator strengths f along x, y, z
lowest: 1.671 eV at (0.333, 0.333, 0.5), (Po p 77% and F p 15%) → (Po p 74% and F p 11%), f = 0.4913, 0.6879, 0.0007

First and highest prominent peaks of the mean ε₂ below 12 eV
2.22 eV: 1.78, Po p → Po p 57% and F p → Po p 12%
3.92 eV: 6.35, Po p → Po p 46% and F p → Po p 14%
4.40 eV: 3.44, Po p → Po p 38% and Po p → F p 16%

Colour of daylight after 10 µm (CIELAB)
after the shift: L* 67, a* 52, b* -6
with no shift: L* 79, a* 1, b* 97

Values (± is the change between k-meshes, and at least the last digit; the spectrum's two meshes share their count along a₃)
Gap in r²SCAN+rVV10 (eV): 1.66
Gap in HSE06 (eV): 2.10 ± 0.01
Least direct gap after the shift (eV): 2.11 ± 0.01
Gap in HSE06 with r²SCAN's spin–orbit change (eV): 1.78 ± 0.01
Mean electronic permittivity after the shift: 3.69 ± 0.02
Most that the missing bands could add to it, by the sum rule: 0.48
Mean permittivity with no shift: 3.94
Mean index at 1064 nm: 1.963 ± 0.005
Birefringence at 1064 nm without local fields: 0.542 ± 0.017
Energy at which absorption first reaches 1 per µm (eV): 2.11 ± 0.01
Absorption 0.5 eV above the least direct gap (1/µm): 0.0 ± 0.1
Exciton's radius in the hydrogen model (Å): 1.3 (under the model's least radius, 8; binding: no value)
Ideal solar efficiency of a 500 nm film (%): 13.9 ± 1.7
Solar limit of a perfect absorber with the same gap (%): 20.6 ± 0.1



Wall time and hardware
Rough PBE steps, only to start the orbitals (for the spectrum), in VASP at 600 eV, 40 atoms of S3 (P1), 8 k-points, 228 bands: 511 s on 16 CPU cores (Intel(R) Xeon(R) Processor)
r²SCAN+rVV10, self-consistent (for the spectrum), in VASP at 600 eV, 40 atoms of S3 (P1), 8 k-points, 228 bands: 905 s on 16 CPU cores (Intel(R) Xeon(R) Processor)
r²SCAN+rVV10, dielectric function at the held density (for the spectrum), in VASP at 600 eV, 40 atoms of S3 (P1), 8 k-points, 480 bands: 663 s on 16 CPU cores (Intel(R) Xeon(R) Processor)
r²SCAN+rVV10, dielectric function at the held density (for the spectrum), in VASP at 600 eV, 40 atoms of S3 (P1), 10 k-points, 480 bands: 860 s on 16 CPU cores (Intel(R) Xeon(R) Processor)
r²SCAN+rVV10, dipoles at single k-points at the held density (for the spectrum), in VASP at 600 eV, 40 atoms of S3 (P1), 4 k-points, 240 bands: 507 s on 16 CPU cores (Intel(R) Xeon(R) Processor)
Rough PBE steps, only to start the orbitals (for HSE06's gap), in VASP at 500 eV, 40 atoms of S3 (P1), 8 k-points, 228 bands: 246 s on 16 CPU cores (AMD EPYC)
r²SCAN, self-consistent (for HSE06's gap), in VASP at 500 eV, 40 atoms of S3 (P1), 8 k-points, 228 bands: 386 s on 16 CPU cores (AMD EPYC)
r²SCAN, continued with the band edges' points (for HSE06's gap), in VASP at 500 eV, 40 atoms of S3 (P1), 10 k-points, 228 bands: 403 s on 16 CPU cores (AMD EPYC)
HSE06, self-consistent from converged r²SCAN orbitals (for HSE06's gap), in VASP at 500 eV, 40 atoms of S3 (P1), 10 k-points, 216 bands: 7281 s on 16 CPU cores (AMD EPYC)
Rough PBE steps, only to start the orbitals (for the error bar of HSE06's gap), in VASP at 500 eV, 40 atoms of S3 (P1), 4 k-points, 228 bands: 153 s on 16 CPU cores (AMD EPYC)
r²SCAN, self-consistent (for the error bar of HSE06's gap), in VASP at 500 eV, 40 atoms of S3 (P1), 4 k-points, 228 bands: 253 s on 16 CPU cores (AMD EPYC)
r²SCAN, continued with the band edges' points (for the error bar of HSE06's gap), in VASP at 500 eV, 40 atoms of S3 (P1), 6 k-points, 228 bands: 306 s on 16 CPU cores (AMD EPYC)
HSE06, self-consistent from converged r²SCAN orbitals (for the error bar of HSE06's gap), in VASP at 500 eV, 40 atoms of S3 (P1), 6 k-points, 216 bands: 2675 s on 16 CPU cores (AMD EPYC)
Rough PBE steps, only to start the orbitals (for the spin–orbit change), in VASP at 500 eV, 40 atoms of S3 (P1), 4 k-points, 228 bands: 191 s on 16 CPU cores (Intel(R) Xeon(R) Processor @ 2.80GHz)
r²SCAN, self-consistent (for the spin–orbit change), in VASP at 500 eV, 40 atoms of S3 (P1), 4 k-points, 228 bands: 329 s on 16 CPU cores (Intel(R) Xeon(R) Processor @ 2.80GHz)
r²SCAN, continued with the band edges' points (for the spin–orbit change), in VASP at 500 eV, 40 atoms of S3 (P1), 6 k-points, 228 bands: 417 s on 16 CPU cores (Intel(R) Xeon(R) Processor @ 2.80GHz)
Rough PBE steps, only to start the orbitals of spinors (for the spin–orbit change; the 3 starts that it took to settle the electrons), in VASP at 500 eV, 40 atoms of S3 (P1), 4 k-points, 456 bands: 2957 s on 16 CPU cores (Intel(R) Xeon(R) Processor @ 2.80GHz)
r²SCAN with spin–orbit coupling, self-consistent (for the spin–orbit change; the 4 passes that it took to settle the electrons), in VASP at 500 eV, 40 atoms of S3 (P1), 4 k-points, 456 bands: 9692 s on 16 CPU cores (Intel(R) Xeon(R) Processor @ 2.80GHz)
r²SCAN with spin–orbit coupling, continued with the band edges' points (for the spin–orbit change), in VASP at 500 eV, 40 atoms of S3 (P1), 6 k-points, 456 bands: 1703 s on 16 CPU cores (Intel(R) Xeon(R) Processor @ 2.80GHz)

Further known sources of error: the limited number of empty bands.
